# Excerpts of the magnetic runs: GdHoScSnBr11 (part 2 of 3)

These runs are our DFT code's, and start from VASP's structure. Unless another functional is named they are based on r²SCAN, with a Hubbard U where the polymorph has one.

The nominal charges in GdHoScSnBr11 are Gd +3, Ho +3, Sc +3, Sn +2 and Br -1.

U-ramping in r²SCAN+U, polymorph S373
share of U  E (eV)         gap (eV)
0           not converged

The routes to the ground state at that U, polymorph S373. Each is named for its start, which the run is free to leave. The fillings tried have the nominal charge's count of electrons, or one within an electron of it. Where none of them beat the state that the search began with, an element's lowest filling is that state's
route                          E (eV)         gap (eV)  moments (μB)
lowest of all                  -119210.47367  2.314     Gd +7.02,+7.02 Ho +4.01,+4.01
each element's lowest filling  -119210.47367  2.314     Gd +7.02,+7.02 Ho +4.01,+4.01
Our code's search              -119210.35846  2.17      Gd +7.02,+7.02 Ho -4.01,-4.01
U-ramping                      not converged            none

Unlike fillings after relaxation of the cell and atoms in r²SCAN+U+D4, polymorph S373. The spin orders are calculated on filling 2
state      atoms  volume (Å³ an atom)  space group  E (eV)         gap (eV)  moments (μB)
filling 1  30     31.343               P1           -119211.74928  0.028     Gd +7.02,+7.02 Ho -4.01,+2.19
filling 2  30     31.326               P1           -119213.39423  2.315     Gd +7.02,+7.02 Ho +4.01,+4.01

The same in HSE06+D4, polymorph S373
state      E (eV)         gap (eV)  moments (μB)
filling 2  -118967.04866  3.086     Gd +7.00,+7.00 Ho +4.00,+4.00
filling 1  -118967.03715  3.086     Gd +7.00,+7.00 Ho -4.00,+4.00

The primitive cell to which the supercells and wavevectors below refer, and its spins, polymorph S373
a =   7.9090  -0.0014   0.0009  (Å; length 7.909)
b =   3.9539   8.9845  -0.0066  (Å; length 9.816)
c =  -0.0038  -0.5800  13.2246  (Å; length 13.237)
element  fractional position   moment (μB)
Gd       0.1372 0.8008 0.2436  +7.02
Gd       0.6377 0.3001 0.2238  +7.02
Ho       0.6370 0.8013 0.2444  +4.01
Ho       0.1379 0.2996 0.2230  +4.01

Collinear spin orders in r²SCAN+U, polymorph S373, with the occupation matrices held (which in tests changed such energies by up to about a third): the lowest 14 of 46, each against parallel spins in its own supercell (rows of the matrix on the primitive cell)
supercell    spins         above parallel (meV a primitive cell)  gap (eV)
101/011/002  uuuddddu      -0.060                                 2.34
110/020/001  uuuddddu      -0.059                                 2.34
120/030/001  uuuuddduddud  -0.049                                 2.32
101/011/003  uuuudduddddu  -0.043                                 2.32
110/020/001  uuuudddd      -0.040                                 2.34
101/011/002  uuuudduu      -0.038                                 2.34
110/020/001  uuuudduu      -0.037                                 2.33
101/011/003  uuuduududduu  0.009                                  2.32
110/020/001  uuuduudu      0.041                                  2.33
101/010/002  uuuudddd      0.042                                  2.34
110/020/001  uuudddud      0.066                                  2.33
100/010/001  uudd          0.099                                  2.34
100/010/002  uudddduu      0.100                                  2.34
100/011/002  uuuuuudd      0.101                                  2.31

The order that is called the lowest from here on, polymorph S373
uuuddddu in 101/011/002

Heisenberg fit, E = −Σ J s·s′ over pairs of unit spins within 13.5 Å, polymorph S373: 46 orders, rms energy 0.700 meV, rms miss of an order that is left out 0.041 meV
pair   distance (Å)  pairs a cell  J (meV)  error (meV)
Gd–Gd  4.91–4.92     2             0.236    0.003
Gd–Gd  7.44–7.45     2             -0.010   0.004
Gd–Gd  7.91–7.91     2             -0.021   0.003
Gd–Gd  9.82–9.82     4             -0.001   0.002
Gd–Gd  10.86–10.86   2             0.007    0.004
Gd–Gd  13.24–13.24   2             0.002    0.003
Gd–Ho  3.95–3.96     4             -0.049   0.002
Gd–Ho  4.91–4.92     4             0.095    0.002
Gd–Ho  7.45–7.45     4             -0.004   0.002
Gd–Ho  8.98–8.99     4             -0.022   0.002
Gd–Ho  10.86–10.86   4             -0.003   0.002
Gd–Ho  11.86–11.86   4             -0.000   0.002
Gd–Ho  11.96–11.97   8             -0.002   0.001
Ho–Ho  4.91–4.92     2             0.025    0.003
Ho–Ho  7.44–7.45     2             0.007    0.004
Ho–Ho  7.91–7.91     2             -0.005   0.003
Ho–Ho  9.82–9.82     4             0.000    0.002
Ho–Ho  10.86–10.87   2             -0.007   0.004
Ho–Ho  13.24–13.24   2             0.000    0.003

Our DFT code, HSE06, polymorph S373, the lowest order, run in supercell 101/011/002
Crystal: 60 atoms, lattice volume = 1879.532 Å³
Magnetization: 0.0000 μB (282.0000 up, 282.0000 down)
Absolute magnetization: 44.8913 μB (∫|ρ↑−ρ↓|, with the PAW one-centre terms)
E sigma→0 (E₀):  -237919.621034 eV

Our DFT code, HSE06, polymorph S373, a rival (uuuu in 100/010/001), run in supercell 101/011/002
Crystal: 60 atoms, lattice volume = 1879.532 Å³
Magnetization: 44.0000 μB (304.0000 up, 260.0000 down)
Absolute magnetization: 44.9380 μB (∫|ρ↑−ρ↓|, with the PAW one-centre terms)
E sigma→0 (E₀):  -237919.620432 eV

That rival above the lowest order, polymorph S373. It is the closest among the orders that fit one supercell with the lowest, kept their moments before the hybrid and differ from it in the fitted pairs' alignments. The hybrid's difference is rounded to a hundredth of a meV
functional  meV a primitive cell
r²SCAN+U    0.060
HSE06       0.300
other orders that lie below that rival in r²SCAN+U and weren't run in HSE06: 6, the nearest within 0.000 meV of the lowest

Classical Monte Carlo on the fitted couplings, without anisotropy, polymorph S373. The order parameter m is the root of the spins' share in their strongest wavevector, and the other columns are the largest cell's. χ is from the net moment's mean square with nothing subtracted, so in a cell with a net moment it grows with the cell
T (K)   m, 576 spins  m, 1280 spins  m, 4480 spins  C (k_B a spin)  χ (μB/T a spin)  net moment / saturation  wavevector
0.0872  0.892         0.911          0.888          1.03            13.4             0.006                    0.429 0.3 0
0.116   0.846         0.880          0.867          1.25            13.6             0.007                    0.429 0.3 0
0.154   0.789         0.825          0.822          1.15            14.8             0.008                    0.429 0.3 0
0.204   0.532         0.758          0.759          1.14            14.8             0.009                    0.429 0.3 0
0.271   0.484         0.416          0.634          1.27            16.7             0.011                    0.429 0.3 0
0.359   0.429         0.418          0.356          0.87            17.4             0.013                    0.5 0.5 0
0.476   0.394         0.359          0.248          0.69            20.2             0.016                    0.5 0.5 0
0.632   0.304         0.247          0.156          0.61            18.8             0.018                    0.5 0.5 0.125

Peaks in that Monte Carlo, polymorph S373
spins  peak of m's variance (K)  maximum of smoothed C (K)  its height (k_B a spin)
576    0.2                       0.204                      2.00
1280   0.25                      0.271                      1.83
4480   0.29                      0.29                       5.85
peak of m's variance for 8 sets of couplings drawn from the fit's errors, each cooled through half as many temperatures, 576 spins (K): 0.25, 0.26, 0.32, 0.11, 0.46, 0.33, 0.66, 0.64
their standard deviation (K): 0.19
m at the lowest temperature (0.0705 K), from the smallest cell to the largest: 0.901, 0.931, 0.886
the largest cell's strongest wavevector at the 20 temperatures below the peak: 0.429 0.3 0 at 20
its highest m there: 0.888

The lowest order after its own relaxation in r²SCAN+U+D4, polymorph S373. A supercell has its own k-mesh, so this energy doesn't compare with the primitive cell's
state         atoms  volume (Å³ an atom)  space group  E (eV)         gap (eV)  moments (μB)
lowest order  60     31.326               P1           -238426.83707  2.319     Gd +7.02,+7.02,-7.02,-7.02 Ho +4.01,-4.01,-4.01,+4.01



Our DFT code, the run with spin–orbit coupling, polymorph S373. Fully relativistic potentials give this energy a zero of its own.
  R²SCAN+U gives a shell that isn't half full too little orbital moment, in an f shell by several times, so its orbital and total
  moments here are unreliable
Magnetization: |M| = 0.0000 μB,  M = (-0.0000, -0.0000, -0.0000) μB
E sigma→0 (E₀):  -238054.507098 eV
--- Hubbard shell moments (per corrected site; Tr N in electrons; μ in μ_B) ---
  shell 0 (Gd): Tr N=7.0560  μ_S=(-4.9446, -0.0000, +0.0000)  μ_L=(+0.0471, +0.0000, +0.0000)  μ=(-4.8975, +0.0000, +0.0000)
  shell 1 (Gd): Tr N=7.0573  μ_S=(+4.9463, +0.0002, +0.0001)  μ_L=(-0.0460, +0.0002, +0.0000)  μ=(+4.9002, +0.0004, +0.0001)
  shell 2 (Ho): Tr N=10.0018  μ_S=(+3.8889, -0.0000, -0.0002)  μ_L=(+1.0641, -0.0001, -0.0023)  μ=(+4.9531, -0.0001, -0.0026)
  shell 3 (Ho): Tr N=10.0019  μ_S=(+3.8889, -0.0000, -0.0002)  μ_L=(+1.0640, -0.0001, -0.0023)  μ=(+4.9529, -0.0001, -0.0025)
  shell 4 (Gd): Tr N=7.0560  μ_S=(+4.9446, +0.0000, -0.0000)  μ_L=(-0.0471, -0.0000, -0.0000)  μ=(+4.8975, -0.0000, -0.0000)
  (the other shells' lines are left out)

Our DFT code, high-frequency dielectric tensor by linear response in HSE06, polymorph S373, and the hybrid's share of exact exchange
  4.374    0.001    0.000
  0.000    4.241    0.003
  0.000    0.003    3.287
3 / trace = 3 / 11.902 = 0.252
Our DFT code warned that the k-mesh looks too coarse for this response.

On the structure relaxed in r2SCAN+EpsX+D4, polymorph S373 (60 atoms, P1, 30.89 Å³ an atom). The gaps are between the points of a coarse k-mesh, and so are upper limits
method and order                E (eV)         gap (eV)  net moment (μB)  moments (μB)
r2SCAN+EpsX+D4, lowest order    -238382.53831  4.046     0.0              Gd +7.02,+7.02,-7.02,-7.02 Ho +4.01,-4.01,-4.01,+4.01
r2SCAN+EpsX+D4, parallel spins  -238382.53788  4.042     44.0             Gd +7.02,+7.02,+7.02,+7.02 Ho +4.01,+4.01,+4.01,+4.01
HSE06+D4, lowest order          -237934.20842  3.105     0.0              Gd +7.00,+7.00,-7.00,-7.00 Ho +4.00,-4.00,-4.00,+4.00

The lowest order's own cell after that relaxation, and its moments over 0.3 μB, polymorph S373
a =  -3.9436   8.9649  -0.0069  (Å; length 9.794)
b = -11.8300  -8.9626   0.0021  (Å; length 14.842)
c =   7.8856  -0.5779  13.1103  (Å; length 15.310)
element  fractional position   moment (μB)
Gd       0.9538 0.1527 0.2438  +7.02
Gd       0.4435 0.1431 0.2242  +7.02
Ho       0.7044 0.9031 0.2446  +4.01
Ho       0.6926 0.3927 0.2232  -4.01
Gd       0.4538 0.6527 0.2438  -7.02
Gd       0.9435 0.6431 0.2242  -7.02
Ho       0.2044 0.4031 0.2446  -4.01
Ho       0.1926 0.8927 0.2232  +4.01

Starting structure, polymorph S374, from a relaxation in r²SCAN+rVV10 that didn't meet its tolerances
atoms  volume (Å³ an atom)
30     30.660

Our DFT code, linear response in r²SCAN+U, polymorph S374, in a first state, with U in = Gd 4.0 eV, Ho 4.0 eV, cell repeated 1×1×1
Crystal: 30 atoms, lattice volume = 919.792 Å³
The response gave no U.

Mean energy of the shell's filled levels (eV), polymorph S374, and the U at which r²SCAN+U meets HSE06: U in + (HSE06 − at U in) / (at U in + 1 − at U in)
element  measured from                       HSE06   at U in  at U in + 1  U (eV)
Gd       the mean of the filled Br p levels  -4.55   -4.642   -5.178       3.83
Ho       the mean of the filled Br p levels  -4.246  -4.271   -4.845       3.96

Our DFT code, linear response in r²SCAN+U, polymorph S374, in the lowest state of the search below, with U in = Gd 3.83 eV, Ho 3.96 eV, cell repeated 1×1×1
Crystal: 30 atoms, lattice volume = 919.792 Å³
The response gave no U.

Mean energy of the shell's filled levels (eV), polymorph S374, and the U at which r²SCAN+U meets HSE06: U in + (HSE06 − at U in) / (at U in + 1 − at U in)
element  measured from                       HSE06   at U in  at U in + 1  U (eV)
Gd       the mean of the filled Br p levels  -4.55   -4.547   -5.087       3.84
Ho       the mean of the filled Br p levels  -4.246  -4.246   -4.822       3.96

U by element, polymorph S374. The U used comes from the state before the last search, as the mean over that element's sites, and the last column is how far it moves when recalculated in that search's lowest state
element  U used (eV)  from              change (eV)
Gd       3.83         matched to HSE06  0.01
Ho       3.96         matched to HSE06  0.0

Occupation-matrix control in r²SCAN+U, polymorph S374, Gd with 7 electrons: 1 of 1 starts converged (its two orbital bases give 1 distinct high-spin filling), and the lowest 1 are listed
start                                              above lowest (eV an ion)  gap (eV)  moments (μB)
↑ x3 y3 z3 x(y2-z2) y(z2-x2) z(x2-y2) xyz, ↓ none  0.0000                    2.30      Gd +7.02,+7.02 Ho +4.01,+4.01

Occupation-matrix control in r²SCAN+U, polymorph S374, Ho with 10 electrons: 63 of 63 starts converged (its two orbital bases give 63 distinct high-spin fillings), and the lowest 10 are listed. Heights are counted from the state that the search began with, which lies below them all.
  
start                                                                    above lowest (eV an ion)  gap (eV)  moments (μB)
↑ z3 xz2 yz2 z(x2-y2) xyz x(x2-3y2) y(3x2-y2), ↓ z3 yz2 x(x2-3y2)        0.0081                    2.30      Gd +7.02,+7.02 Ho +4.01,+4.01
↑ z3 xz2 yz2 z(x2-y2) xyz x(x2-3y2) y(3x2-y2), ↓ yz2 z(x2-y2) x(x2-3y2)  0.0084                    2.30      Gd +7.02,+7.02 Ho +4.01,+4.01
↑ z3 xz2 yz2 z(x2-y2) xyz x(x2-3y2) y(3x2-y2), ↓ z3 xz2 y(3x2-y2)        0.0169                    2.30      Gd +7.02,+7.02 Ho +4.01,+4.01
↑ z3 xz2 yz2 z(x2-y2) xyz x(x2-3y2) y(3x2-y2), ↓ xz2 z(x2-y2) y(3x2-y2)  0.0172                    2.30      Gd +7.02,+7.02 Ho +4.01,+4.01
↑ x3 y3 z3 x(y2-z2) y(z2-x2) z(x2-y2) xyz, ↓ z3 y(z2-x2) xyz             0.0633                    2.20      Gd +7.02,+7.02 Ho +4.01,+4.01
↑ z3 xz2 yz2 z(x2-y2) xyz x(x2-3y2) y(3x2-y2), ↓ z3 xyz y(3x2-y2)        0.0633                    2.20      Gd +7.02,+7.02 Ho +4.01,+4.01
↑ z3 xz2 yz2 z(x2-y2) xyz x(x2-3y2) y(3x2-y2), ↓ z3 yz2 xyz              0.0633                    2.21      Gd +7.02,+7.02 Ho +4.01,+4.01
↑ x3 y3 z3 x(y2-z2) y(z2-x2) z(x2-y2) xyz, ↓ y3 z(x2-y2) xyz             0.0633                    2.21      Gd +7.02,+7.02 Ho +4.01,+4.01
↑ x3 y3 z3 x(y2-z2) y(z2-x2) z(x2-y2) xyz, ↓ y3 z3 xyz                   0.0634                    2.21      Gd +7.02,+7.02 Ho +4.01,+4.01
↑ z3 xz2 yz2 z(x2-y2) xyz x(x2-3y2) y(3x2-y2), ↓ yz2 z(x2-y2) xyz        0.0634                    2.20      Gd +7.02,+7.02 Ho +4.01,+4.01

U-ramping in r²SCAN+U, polymorph S374
share of U  E (eV)         gap (eV)
0           -119199.50283  0.347
0.1         -119206.47143  1.125
0.2         -119204.95112  0.043
0.4         -119198.67475  0.045
0.6         -119201.31085  1.358
0.8         -119201.18234  1.66
1           -119201.07117  1.984

The routes to the ground state at that U, polymorph S374. Each is named for its start, which the run is free to leave. The fillings tried have the nominal charge's count of electrons, or one within an electron of it. Where none of them beat the state that the search began with, an element's lowest filling is that state's
route                          E (eV)         gap (eV)  moments (μB)
lowest of all                  -119210.47056  2.299     Gd +7.02,+7.02 Ho +4.01,+4.01
each element's lowest filling  -119210.47056  2.299     Gd +7.02,+7.02 Ho +4.01,+4.01
Our code's search              -119210.43698  2.3       Gd +7.02,+7.02 Ho -4.01,-4.01
U-ramping                      -119201.07117  1.984     Gd -1.01,+1.00 Ho +4.01,-4.01

Unlike fillings after relaxation of the cell and atoms in r²SCAN+U+D4, polymorph S374. The spin orders are calculated on filling 1
state      atoms  volume (Å³ an atom)  space group  E (eV)         gap (eV)  moments (μB)
filling 1  30     31.412               P1           -119213.39706  2.297     Gd +7.02,+7.02 Ho +4.01,+4.01
filling 2  30     31.412               P1           -119213.39706  2.297     Gd +7.02,+7.02 Ho +4.01,+4.01

The primitive cell to which the supercells and wavevectors below refer, and its spins, polymorph S374
a =   7.9153   0.0002  -0.0006  (Å; length 7.915)
b =   0.0011   9.0021  -0.0054  (Å; length 9.002)
c =   0.0008   0.5903  13.2248  (Å; length 13.238)
element  fractional position   moment (μB)
Gd       0.2499 0.7015 0.2242  +7.02
Gd       0.9986 0.2007 0.2435  +7.02
Ho       0.5000 0.2004 0.2445  +4.01
Ho       0.7483 0.7018 0.2232  +4.01

Collinear spin orders in r²SCAN+U, polymorph S374, with the occupation matrices held (which in tests changed such energies by up to about a third): the lowest 14 of 49, each against parallel spins in its own supercell (rows of the matrix on the primitive cell)
supercell    spins         above parallel (meV a primitive cell)  gap (eV)
101/010/002  ududdudu      -0.257                                 2.32
200/010/001  ududdudu      -0.257                                 2.31
101/010/002  uduududd      0.098                                  2.32
101/010/002  uduuduuu      0.115                                  2.32
101/010/002  uuuuuudd      0.216                                  2.32
101/011/002  uudddduu      0.236                                  2.30
101/011/002  uuuuuudd      0.242                                  2.30
100/011/002  uuuuuudd      0.246                                  2.30
100/020/001  uudddduu      0.300                                  2.30
100/011/002  uudddduu      0.300                                  2.30
300/010/001  uduuuddddudu  0.327                                  2.33
300/010/001  uduududuuddd  0.328                                  2.33
100/010/001  uuud          0.334                                  2.33
101/011/002  uuuudduu      0.351                                  2.30

The order that is called the lowest from here on, polymorph S374
ududdudu in 101/010/002

Heisenberg fit, E = −Σ J s·s′ over pairs of unit spins within 13.5 Å, polymorph S374: 49 orders, rms energy 0.820 meV, rms miss of an order that is left out 0.006 meV
pair   distance (Å)  pairs a cell  J (meV)  error (meV)
Gd–Gd  4.92–4.93     2             0.237    0.001
Gd–Gd  7.44–7.45     2             -0.003   0.001
Gd–Gd  7.92–7.92     2             -0.020   0.001
Gd–Gd  9.00–9.00     2             -0.067   0.001
Gd–Gd  10.88–10.88   2             -0.000   0.001
Gd–Gd  11.99–11.99   4             -0.004   0.000
Gd–Gd  13.24–13.24   2             0.001    0.001
Gd–Ho  3.94–3.95     2             -0.058   0.001
Gd–Ho  3.97–3.97     2             0.000    0.001
Gd–Ho  4.92–4.93     4             0.087    0.000
Gd–Ho  7.45–7.45     4             0.000    0.000
Gd–Ho  9.83–9.84     8             -0.000   0.000
Gd–Ho  10.87–10.88   4             -0.000   0.000
Gd–Ho  11.86–11.86   2             -0.000   0.001
Gd–Ho  11.88–11.89   2             -0.001   0.001
Ho–Ho  4.92–4.92     2             0.027    0.001
Ho–Ho  7.47–7.47     2             -0.001   0.001
Ho–Ho  7.92–7.92     2             -0.003   0.001
Ho–Ho  9.00–9.00     2             -0.008   0.001
Ho–Ho  10.86–10.86   2             0.000    0.001
Ho–Ho  11.99–11.99   4             -0.001   0.000
Ho–Ho  13.24–13.24   2             0.001    0.001

Our DFT code, HSE06, polymorph S374, the lowest order, run in supercell 101/010/002
Crystal: 60 atoms, lattice volume = 1884.697 Å³
Magnetization: 0.0000 μB (282.0000 up, 282.0000 down)
Absolute magnetization: 44.8949 μB (∫|ρ↑−ρ↓|, with the PAW one-centre terms)
E sigma→0 (E₀):  -237919.628130 eV

Our DFT code, HSE06, polymorph S374, a rival (uuuu in 100/010/001), run in supercell 101/010/002
Crystal: 60 atoms, lattice volume = 1884.697 Å³
Magnetization: 44.0000 μB (304.0000 up, 260.0000 down)
Absolute magnetization: 44.9369 μB (∫|ρ↑−ρ↓|, with the PAW one-centre terms)
E sigma→0 (E₀):  -237919.627302 eV

That rival above the lowest order, polymorph S374. It is the closest among the orders that fit one supercell with the lowest, kept their moments before the hybrid and differ from it in the fitted pairs' alignments. The hybrid's difference is rounded to a hundredth of a meV
functional  meV a primitive cell
r²SCAN+U    0.257
HSE06       0.410
other orders that lie below that rival in r²SCAN+U and weren't run in HSE06: 1, the nearest within 0.000 meV of the lowest

Classical Monte Carlo on the fitted couplings, without anisotropy, polymorph S374. The order parameter m is the root of the spins' share in their strongest wavevector, and the other columns are the largest cell's. χ is from the net moment's mean square with nothing subtracted, so in a cell with a net moment it grows with the cell
T (K)  m, 576 spins  m, 1024 spins  m, 3840 spins  C (k_B a spin)  χ (μB/T a spin)  net moment / saturation  wavevector
0.188  0.817         0.844          0.845          1.05            9.82             0.008                    0.5 0 0
0.25   0.742         0.806          0.786          1.02            9.86             0.009                    0.5 0 0
0.331  0.639         0.674          0.729          0.71            9.85             0.010                    0.5 0 0
0.44   0.595         0.595          0.631          1.07            10.1             0.012                    0.5 0 0
0.584  0.490         0.506          0.423          1.07            9.19             0.013                    0.5 0 0
0.774  0.410         0.354          0.250          1.30            10.3             0.016                    0.5 0 0.125
1.03   0.248         0.203          0.119          0.89            9.43             0.018                    0.5 0 0.125
1.36   0.191         0.154          0.087          0.53            8.71             0.020                    0.5 0 0.375

Peaks in that Monte Carlo, polymorph S374
spins  peak of m's variance (K)  maximum of smoothed C (K)  its height (k_B a spin)
576    0.32                      0.722                      1.42
1024   0.58                      0.831                      1.26
3840   0.61                      0.774                      1.24
peak of m's variance for 8 sets of couplings drawn from the fit's errors, each cooled through half as many temperatures, 576 spins (K): 0.5, 0.48, 0.26, 0.49, 0.33, 0.49, 0.48, 0.45
their standard deviation (K): 0.09
m at the lowest temperature (0.0699 K), from the smallest cell to the largest: 0.929, 0.945, 0.927
the largest cell's strongest wavevector at the 31 temperatures below the peak: 0.5 0 0 at 30; 0.5 0 0.125 at 1
its highest m there: 0.935

The lowest order after its own relaxation in r²SCAN+U+D4, polymorph S374. A supercell has its own k-mesh, so this energy doesn't compare with the primitive cell's
state         atoms  volume (Å³ an atom)  space group  E (eV)         gap (eV)  moments (μB)
lowest order  60     31.412               P1           -238426.80077  2.307     Gd +7.02,-7.02,-7.02,+7.02 Ho +4.01,-4.01,-4.01,+4.01



Our DFT code, the run with spin–orbit coupling, polymorph S374. Fully relativistic potentials give this energy a zero of its own.
  R²SCAN+U gives a shell that isn't half full too little orbital moment, in an f shell by several times, so its orbital and total
  moments here are unreliable
Magnetization: |M| = 0.0000 μB,  M = (-0.0000, -0.0000, -0.0000) μB
E sigma→0 (E₀):  -238066.195164 eV
--- Hubbard shell moments (per corrected site; Tr N in electrons; μ in μ_B) ---
  shell 0 (Gd): Tr N=7.0323  μ_S=(+6.9372, -0.0000, +0.0000)  μ_L=(+0.0158, -0.0000, +0.0000)  μ=(+6.9531, -0.0000, +0.0000)
  shell 1 (Gd): Tr N=7.0322  μ_S=(-6.9373, +0.0000, -0.0000)  μ_L=(-0.0159, -0.0000, -0.0000)  μ=(-6.9532, -0.0000, -0.0000)
  shell 2 (Ho): Tr N=10.0017  μ_S=(+3.8856, +0.0000, +0.0002)  μ_L=(+0.7827, +0.0002, +0.0028)  μ=(+4.6683, +0.0002, +0.0030)
  shell 3 (Ho): Tr N=10.0070  μ_S=(-3.8847, +0.0000, -0.0004)  μ_L=(-1.1054, +0.0001, -0.0049)  μ=(-4.9900, +0.0002, -0.0053)
  shell 4 (Gd): Tr N=7.0323  μ_S=(-6.9372, +0.0000, -0.0000)  μ_L=(-0.0158, +0.0000, -0.0000)  μ=(-6.9531, +0.0000, -0.0000)
  (the other shells' lines are left out)

Our DFT code, high-frequency dielectric tensor by linear response in HSE06, polymorph S374, and the hybrid's share of exact exchange
  4.364   -0.001   -0.000
 -0.001    4.230   -0.006
 -0.000   -0.006    3.281
3 / trace = 3 / 11.875 = 0.253
Our DFT code warned that the k-mesh looks too coarse for this response.

On the structure relaxed in r2SCAN+EpsX+D4, polymorph S374 (60 atoms, P1, 30.938 Å³ an atom). The gaps are between the points of a coarse k-mesh, and so are upper limits
method and order                E (eV)         gap (eV)  net moment (μB)  moments (μB)
r2SCAN+EpsX+D4, lowest order    -238382.34746  4.031     0.0              Gd +7.02,-7.02,-7.02,+7.02 Ho +4.01,-4.01,-4.01,+4.01
r2SCAN+EpsX+D4, parallel spins  -238382.34676  4.026     44.0             Gd +7.02,+7.02,+7.02,+7.02 Ho +4.01,+4.01,+4.01,+4.01
HSE06+D4, lowest order          -237934.16993  3.085     0.0              Gd +7.00,-7.00,-7.00,+7.00 Ho +4.00,-4.00,-4.00,+4.00

The lowest order's own cell after that relaxation, and its moments over 0.3 μB, polymorph S374
a =  -0.0010  -8.9781   0.0114  (Å; length 8.978)
b =  -7.8987  -0.5800 -13.0884  (Å; length 15.298)
c =   7.8967  -0.5798 -13.0892  (Å; length 15.298)
element  fractional position   moment (μB)
Gd       0.2986 0.2627 0.5126  +7.02
Gd       0.7994 0.8789 0.8775  -7.02
Ho       0.7997 0.1278 0.6278  +4.01
Ho       0.2984 0.0139 0.7623  -4.01
Gd       0.2986 0.7627 0.0126  -7.02
Gd       0.7994 0.3789 0.3775  +7.02
Ho       0.7997 0.6278 0.1278  -4.01
Ho       0.2984 0.5139 0.2623  +4.01

Starting structure, polymorph S382, as r²SCAN+rVV10 relaxed it
atoms  volume (Å³ an atom)
15     32.918

Our DFT code, linear response in r²SCAN+U, polymorph S382, in a first state, with U in = Gd 4.0 eV, Ho 4.0 eV, cell repeated 1×1×1
Crystal: 15 atoms, lattice volume = 493.777 Å³
The response gave no U.

Mean energy of the shell's filled levels (eV), polymorph S382, and the U at which r²SCAN+U meets HSE06: U in + (HSE06 − at U in) / (at U in + 1 − at U in)
element  measured from                       HSE06   at U in  at U in + 1  U (eV)
Gd       the mean of the filled Br p levels  -4.711  -4.815   -5.359       3.81
Ho       the mean of the filled Br p levels  -4.048  -4.117   -4.69        3.88

Mean energy of the shell's filled levels (eV), polymorph S382, and the U at which r²SCAN+U meets HSE06: U in + (HSE06 − at U in) / (at U in + 1 − at U in)
element  measured from                       HSE06   at U in  at U in + 1  U (eV)
Gd       the mean of the filled Br p levels  -4.711  -4.713   -5.256       3.8
Ho       the mean of the filled Br p levels  -4.043  -4.003   -4.588       3.95

U by element, polymorph S382. The U used comes from the state before the last search, as the mean over that element's sites, and the last column is how far it moves when recalculated in that search's lowest state
element  U used (eV)  from              change (eV)
Gd       3.81         matched to HSE06  -0.01
Ho       3.88         matched to HSE06  0.07

Occupation-matrix control in r²SCAN+U, polymorph S382, Gd with 7 electrons: 1 of 1 starts converged (its two orbital bases give 1 distinct high-spin filling), and the lowest 1 are listed
start                                              above lowest (eV an ion)  gap (eV)  moments (μB)
↑ x3 y3 z3 x(y2-z2) y(z2-x2) z(x2-y2) xyz, ↓ none  0.0000                    2.92      Gd +7.02 Ho +4.00

Occupation-matrix control in r²SCAN+U, polymorph S382, Ho with 10 electrons: 63 of 63 starts converged (its two orbital bases give 63 distinct high-spin fillings), and the lowest 10 are listed.
  
start                                                                          above lowest (eV an ion)  gap (eV)  moments (μB)
↑ z3 xz2 yz2 z(x2-y2) xyz x(x2-3y2) y(3x2-y2), ↓ xz2 z(x2-y2) y(3x2-y2)        0.0000                    2.94      Gd +7.02 Ho +4.00
↑ z3 xz2 yz2 z(x2-y2) xyz x(x2-3y2) y(3x2-y2), ↓ z3 xz2 y(3x2-y2)              0.0000                    2.94      Gd +7.02 Ho +4.00
↑ z3 xz2 yz2 z(x2-y2) xyz x(x2-3y2) y(3x2-y2), ↓ yz2 z(x2-y2) xyz              0.0037                    2.94      Gd +7.02 Ho +4.00
↑ z3 xz2 yz2 z(x2-y2) xyz x(x2-3y2) y(3x2-y2), ↓ yz2 z(x2-y2) x(x2-3y2)        0.0041                    2.95      Gd +7.02 Ho +4.00
↑ z3 xz2 yz2 z(x2-y2) xyz x(x2-3y2) y(3x2-y2), ↓ z3 yz2 x(x2-3y2)              0.0041                    2.94      Gd +7.02 Ho +4.00
↑ x3 y3 z3 x(y2-z2) y(z2-x2) z(x2-y2) xyz, ↓ x(y2-z2) y(z2-x2) z(x2-y2)        0.0207                    2.81      Gd +7.02 Ho +3.99
↑ z3 xz2 yz2 z(x2-y2) xyz x(x2-3y2) y(3x2-y2), ↓ xz2 yz2 z(x2-y2)              0.0207                    2.81      Gd +7.02 Ho +3.99
↑ z3 xz2 yz2 z(x2-y2) xyz x(x2-3y2) y(3x2-y2), ↓ z(x2-y2) x(x2-3y2) y(3x2-y2)  0.0207                    2.81      Gd +7.02 Ho +3.99
↑ x3 y3 z3 x(y2-z2) y(z2-x2) z(x2-y2) xyz, ↓ x3 y(z2-x2) xyz                   0.0844                    2.71      Gd +7.02 Ho +4.00
↑ z3 xz2 yz2 z(x2-y2) xyz x(x2-3y2) y(3x2-y2), ↓ xz2 yz2 xyz                   0.0845                    2.72      Gd +7.02 Ho +4.00

U-ramping in r²SCAN+U, polymorph S382
share of U  E (eV)        gap (eV)
0           -59605.66956  1.506
0.1         -59605.63138  1.635
0.2         -59605.59578  1.76
0.4         -59605.53147  2.031
0.6         -59605.47458  2.319
0.8         -59605.42386  2.623
1           -59605.3781   2.932

The routes to the ground state at that U, polymorph S382. Each is named for its start, which the run is free to leave. The fillings tried have the nominal charge's count of electrons, or one within an electron of it. Where none of them beat the state that the search began with, an element's lowest filling is that state's
route                          E (eV)        gap (eV)  moments (μB)
lowest of all                  -59605.40819  2.943     Gd +7.02 Ho +4.00
each element's lowest filling  -59605.40818  2.935     Gd +7.02 Ho +4.00
Our code's search              -59605.40483  2.944     Gd +7.02 Ho -4.00
U-ramping                      -59605.3781   2.932     Gd +7.02 Ho +4.01

Unlike fillings after relaxation of the cell and atoms in r²SCAN+U+D4, polymorph S382. The spin orders are calculated on filling 1
state      atoms  volume (Å³ an atom)  space group  E (eV)        gap (eV)  moments (μB)
filling 1  15     33.511               P1           -59606.80703  2.906     Gd +7.02 Ho +4.00
filling 2  15     33.516               P1           -59606.80315  2.906     Gd +7.02 Ho +4.00

The primitive cell to which the supercells and wavevectors below refer, and its spins, polymorph S382
a =   7.0280  -0.0093   0.0028  (Å; length 7.028)
b =  -2.3875   6.8904  -0.0003  (Å; length 7.292)
c =  -2.0277  -1.6869  10.3838  (Å; length 10.714)
element  fractional position   moment (μB)
Gd       0.4073 0.4384 0.4919  +7.02
Ho       0.3358 0.4961 0.0901  +4.00

Collinear spin orders in r²SCAN+U, polymorph S382, with the occupation matrices held (which in tests changed such energies by up to about a third): the lowest 14 of 18, each against parallel spins in its own supercell (rows of the matrix on the primitive cell)
supercell    spins     above parallel (meV a primitive cell)  gap (eV)
100/010/001  ud        -0.263                                 2.91
100/011/002  uddu      -0.258                                 2.91
100/010/002  uddu      -0.245                                 2.91
110/020/001  uddu      -0.237                                 2.91
100/020/001  uddu      -0.234                                 2.91
101/010/002  uddu      -0.220                                 2.91
101/011/002  uddu      -0.205                                 2.91
101/011/002  uuud      -0.139                                 2.91
101/010/002  uuud      -0.134                                 2.91
101/020/002  uuuddudd  -0.125                                 2.92
101/020/002  uuduuddd  -0.108                                 2.92
101/011/002  uudu      -0.104                                 2.91
101/010/002  uudu      -0.103                                 2.91
100/020/001  uudd      -0.022                                 2.91

The order that is called the lowest from here on, polymorph S382
ud in 100/010/001

Heisenberg fit, E = −Σ J s·s′ over pairs of unit spins within 8.0 Å, polymorph S382: 18 orders, rms energy 0.164 meV, rms miss of an order that is left out 0.016 meV
pair   distance (Å)  pairs a cell  J (meV)         error (meV)
Gd–Gd  7.03–7.03     1             0.007           0.003
Gd–Gd  7.29–7.29     1             0.000           0.003
Gd–Ho  4.31–4.31     1             -0.119          0.004
Gd–Ho  6.51–6.51     1             -0.004          0.004
Gd–Ho  7.60–7.60     1             not determined
Ho–Ho  7.03–7.03     1             -0.000          0.003
Ho–Ho  7.29–7.29     1             -0.001          0.003

Our DFT code, HSE06, polymorph S382, the lowest order, run in supercell 100/011/002
Crystal: 30 atoms, lattice volume = 1005.316 Å³
Magnetization: 6.0000 μB (144.0000 up, 138.0000 down)
Absolute magnetization: 22.4312 μB (∫|ρ↑−ρ↓|, with the PAW one-centre terms)
E sigma→0 (E₀):  -118960.260032 eV

Our DFT code, HSE06, polymorph S382, a rival (uddu in 100/011/002), run in supercell 100/011/002
Crystal: 30 atoms, lattice volume = 1005.316 Å³
Magnetization: 0.0000 μB (141.0000 up, 141.0000 down)
Absolute magnetization: 22.4299 μB (∫|ρ↑−ρ↓|, with the PAW one-centre terms)
E sigma→0 (E₀):  -118960.260024 eV
